# Phonons of NpBr4 in DFT: K3Np5Br28

Calculated with VASP (r²SCAN+rVV10) and phonopy.

## The displacements

| Run | Atom | Displacement (Å) | Energy above the undisplaced cell (meV) | Restoring force over displacement (eV/Å²) | Electronic steps |
| --- | --- | --- | --- | --- | --- |
| 1 | Br 1 | −0.0017 0.0156 0.0123 | 0.89 | 4.422 | 34 |
| 2 | Br 1 | 0.0017 0.0156 −0.0123 | 0.93 | 4.975 | 37 |
| 3 | Br 1 | −0.0166 0.0000 −0.0112 | 1.01 | 5.419 | 34 |
| 4 | Br 9 | −0.0017 0.0156 0.0123 | 0.55 | 2.925 | 35 |
| 5 | Br 9 | −0.0166 0.0000 −0.0112 | 0.80 | 3.892 | 33 |
| 6 | Br 17 | −0.0017 0.0156 0.0123 | 0.65 | 3.486 | 35 |
| 7 | Br 17 | −0.0166 0.0000 −0.0112 | 0.22 | 1.252 | 32 |
| 8 | Np 33 | −0.0017 0.0156 0.0123 | 2.19 | 10.871 | 37 |
| 9 | Np 33 | −0.0166 0.0000 −0.0112 | 1.78 | 8.992 | 35 |
| 10 | Br 1 | 0.0017 −0.0156 −0.0123 | 0.89 | 4.490 | 34 |
| 11 | Br 1 | −0.0017 −0.0156 0.0123 | 1.04 | 4.848 | 34 |
| 12 | Br 1 | 0.0166 −0.0000 0.0112 | 1.14 | 5.285 | 34 |
| 13 | Br 9 | 0.0017 −0.0156 −0.0123 | 0.63 | 2.951 | 36 |
| 14 | Br 9 | 0.0166 −0.0000 0.0112 | 0.80 | 4.115 | 33 |
| 15 | Br 17 | 0.0017 −0.0156 −0.0123 | 0.74 | 3.421 | 35 |
| 16 | Br 17 | 0.0166 −0.0000 0.0112 | 0.30 | 1.288 | 32 |
| 17 | Np 33 | 0.0017 −0.0156 −0.0123 | 2.14 | 10.667 | 37 |
| 18 | Np 33 | 0.0166 −0.0000 0.0112 | 1.82 | 8.931 | 34 |

## The run that the report quotes

```
DAV:  29    -0.114566903162E+04   -0.20203E-03   -0.23429E-04  9344   0.109E-01    0.198E-02
DAV:  30    -0.114566911766E+04   -0.86040E-04   -0.17809E-04  8824   0.706E-02    0.143E-02
DAV:  31    -0.114566915550E+04   -0.37842E-04   -0.92025E-05  8808   0.556E-02    0.974E-03
DAV:  32    -0.114566916620E+04   -0.10697E-04   -0.29156E-05  7384   0.217E-02    0.602E-03
DAV:  33    -0.114566916971E+04   -0.35107E-05   -0.53707E-06  5640   0.928E-03    0.435E-03
DAV:  34    -0.114566917152E+04   -0.18180E-05   -0.18363E-06  4224   0.944E-03    0.323E-03
DAV:  35    -0.114566917269E+04   -0.11604E-05   -0.19417E-06  4648   0.445E-03
   1 F= -.11456692E+04 E0= -.11456692E+04  d E =-.113452E-10  mag=    24.0000
```

```
  FREE ENERGIE OF THE ION-ELECTRON SYSTEM (eV)
  ---------------------------------------------------
  free  energy   TOTEN  =     -1145.66917269 eV

  energy  without entropy=    -1145.66917269  energy(sigma->0) =    -1145.66917269
 POSITION                                       TOTAL-FORCE (eV/Angst)
 -----------------------------------------------------------------------------------
     -6.38787      1.68896     -5.62056        -0.001272      0.001851     -0.002680
     -6.38787     10.44568     -5.62056         0.000621      0.006023     -0.002323
     -1.73851      6.06732      1.28678        -0.016287      0.015410     -0.017272
     -0.80645      6.06732     -5.61891        -0.002903      0.001107     -0.004568
     -3.84291      1.68896     -1.28843         0.001094      0.003702      0.002870
     -3.84291     10.44568     -1.28843        -0.037451      0.014805     -0.038054
     -9.42433      6.06732     -1.29008         0.002316      0.002518      0.003208
     -8.49227      6.06732     -8.19577         0.002909     -0.001786      0.003270
     -1.34412      8.75673      5.13877        -0.002120      0.000000      0.004035
     -0.41206      8.75673     -1.76692        -0.010404      0.000000      0.001307
     -5.99348      4.37836     -1.76857         0.003333      0.001833      0.000451
     -5.99348     13.13509     -1.76857         0.003333     -0.001833      0.000451
     -8.88666      8.75673    -12.04776         0.000061      0.000000     -0.002838
     -9.81872      8.75673     -5.14207        -0.018918      0.000000     -0.035140
     -4.23730     13.13509     -5.14042         0.002978     -0.000197     -0.003399
     -4.23730      4.37836     -5.14042         0.002978      0.000197     -0.003399
     -6.18276      8.75673     -9.21062        -0.000624      0.000000     -0.000539
     -7.11482      8.75673     -2.30493        -0.001544      0.000000      0.003003
     -1.53340     13.13509     -2.30328        -0.007010     -0.002286      0.003915
     -1.53340      4.37836     -2.30328        -0.007010      0.002286      0.003915
     -4.04802      8.75673      2.30163        -0.024056      0.000000      0.012167
     -3.11596      8.75673     -4.60406         0.001791      0.000000     -0.001991
     -8.69738      4.37836     -4.60571         0.005179     -0.000392     -0.004022
     -8.69738     13.13509     -4.60571         0.005179      0.000392     -0.004022
     -6.38787     15.82449     -5.62056        -0.001272     -0.001851     -0.002680
     -6.38787      7.06777     -5.62056         0.000621     -0.006023     -0.002323
     -0.80645     11.44613     -5.61891        -0.002903     -0.001107     -0.004568
     -1.73851     11.44613      1.28678        -0.016287     -0.015410     -0.017272
     -3.84291     15.82449     -1.28843         0.001094     -0.003702      0.002870
     -3.84291      7.06777     -1.28843        -0.037451     -0.014805     -0.038054
     -8.49227     11.44613     -8.19577         0.002909      0.001786      0.003270
     -9.42433     11.44613     -1.29008         0.002316     -0.002518      0.003208
     -2.24851      8.75673      0.37121         0.162248     -0.000000      0.078213
     -1.29988      8.75673     -6.52328         0.005715     -0.000000     -0.002280
     -6.88130      4.37836     -6.52493        -0.007637      0.004922      0.000609
     -6.88130     13.13509     -6.52493        -0.007637     -0.004922      0.000609
     -7.99884      8.75673     -7.29140        -0.025972      0.000000      0.024775
     -8.93090      8.75673     -0.38571        -0.002978      0.000000     -0.000459
     -3.34948     13.13509     -0.38406         0.012529      0.020513      0.017869
     -3.34948      4.37836     -0.38406         0.012529     -0.020513      0.017869
 -----------------------------------------------------------------------------------
    total drift:                               -0.000096      0.000000      0.000139
```

## Frequencies at the wave vectors that the supercell holds, in THz

(0.000, 0.500, 0.500): 0.39 0.54 0.74 1.00 1.32 1.35 1.56 1.69 1.73 1.74 1.81 1.81 2.15 2.29 2.53 2.64 3.41 3.55 3.65 3.83 3.93 4.60 4.61 4.79 4.88 4.98 5.04 5.29 6.37 6.58

(0.500, 0.000, 0.500): 0.71 0.84 0.93 1.07 1.08 1.16 1.54 1.78 1.83 1.83 1.86 1.99 2.25 2.33 2.50 2.55 3.12 3.37 3.85 3.96 4.24 4.30 4.54 4.61 4.91 5.07 5.17 5.49 6.42 6.65

Further known sources of error: the phonons' missing dipole–dipole term.
